# Thermodynamic integration for Cs2O: CsNa5O3

Its self-consistent runs, the preliminary ones and those for corrections included. Energies and band edges depend on the cutoff and k-points, and different programs and functionals share no zero
| Program | Functional | Cutoff (eV) | Cell | Å³/atom | k-points | Energy (eV) | Pressure (GPa) | Largest force (eV/Å) |
| --- | --- | --- | --- | --- | --- | --- | --- | --- |
| VASP | r2scan+rvv10 | 600 | Cs2O1 | 32.018 | 16 | −61.84286 | −0.065 | 0.0059 |
| VASP | r2scan+rvv10 | 600 | Cs22O11 | 42.754 | 6 | −671.05385 | −0.998 | 1.2963 |
| VASP | r2scan+rvv10 | 600 | Cs24O12 | 33.462 | 3 | −740.27497 | −0.119 | 0.9062 |
| VASP | r2scan+rvv10 | 600 | Cs24O12 | 47.287 | 6 | −728.86653 | 0.078 | 2.0692 |
| VASP | r2scan+rvv10 | 600 | Cs24O12 | 45.118 | 6 | −730.31476 | −0.551 | 1.8293 |
| VASP | r2scan+rvv10 | 600 | Cs22O11 | 65.288 | 6 | −665.49939 | −0.956 | 1.3494 |
| VASP | r2scan+rvv10 | 600 | Cs24O12 | 47.521 | 3 | −730.22630 | −0.890 | 1.3277 |
| VASP | r2scan+rvv10 | 600 | Cs24O12 | 32.599 | 6 | −740.54169 | 0.373 | 0.8998 |
| VASP | r2scan+rvv10 | 600 | Cs24O12 | 34.672 | 6 | −739.28672 | −0.480 | 1.1070 |
| VASP | r2scan+rvv10 | 600 | Cs22O11 | 52.610 | 6 | −667.94209 | −1.095 | 1.7657 |
| VASP | r2scan+rvv10 | 600 | Cs24O12 | 39.364 | 3 | −736.58691 | −0.464 | 1.7120 |
| VASP | r2scan+rvv10 | 600 | Cs24O12 | 55.318 | 6 | −726.88716 | −1.099 | 2.0818 |
| VASP | r2scan+rvv10 | 600 | Cs24O12 | 35.541 | 6 | −737.14483 | 0.385 | 2.3762 |
| VASP | r2scan+rvv10 | 600 | Cs22O11 | 53.252 | 6 | −666.59175 | −1.401 | 1.5758 |
| VASP | r2scan+rvv10 | 600 | Cs24O12 | 37.432 | 3 | −736.96110 | −0.875 | 1.1730 |
